# The study of self-trapping for S2: Ga2Sb5F21

Its other runs
| Program | Run | Functional | Cutoff or basis | Atoms | k-mesh | Energy (eV) | Levels round the gap (eV) |
| --- | --- | --- | --- | --- | --- | --- | --- |
| VASP | supercell | pbesol | 300 eV | 84 | one point | −412.18441 | 0.831 0.867 5.309 5.597 |
| VASP | supercell | r2scan+rvv10 | 420 eV | 84 | one point | −845.87088 | 0.572 0.594 5.760 5.958 |
| VASP | supercell distorted for a carrier | pbesol | 300 eV | 84 | one point | −410.73498 | 0.927 3.206 5.187 5.377 |
| VASP | supercell distorted for a carrier | pbesol | 300 eV | 84 | one point | −411.14163 | 0.847 2.693 5.247 5.485 |
| VASP | supercell distorted for a carrier | pbesol | 300 eV | 84 | one point | −411.14206 | 0.834 2.683 5.252 5.498 |
| VASP | supercell distorted for a carrier | pbesol | 300 eV | 84 | one point | −411.02006 | 0.887 2.686 5.193 5.456 |
| VASP | supercell distorted for a carrier | pbesol | 300 eV | 84 | one point | −410.99733 | 0.853 2.931 5.228 5.404 |
| VASP | supercell distorted for a carrier | pbesol | 300 eV | 84 | one point | −410.63457 | 1.006 3.125 5.218 5.405 |
| VASP | supercell distorted for a carrier | r2scan+rvv10 | 420 eV | 84 | one point | −844.05604 | 0.666 3.327 5.563 5.747 |
| VASP | supercell distorted for a carrier | r2scan+rvv10 | 420 eV | 84 | one point | −844.62488 | 0.563 2.706 5.679 5.853 |
| VASP | supercell | pbesol | 300 eV | 84 | one point | −412.18050 | 0.842 0.878 5.308 5.589 |
| VASP | supercell | pbesol | 300 eV | 84 | one point | −412.18121 | 0.845 0.878 5.306 5.591 |
| VASP | supercell distorted for a carrier | pbesol | 300 eV | 84 | one point | −411.33795 | 1.655 1.718 5.219 5.461 |
| VASP | supercell distorted for a carrier | r2scan+rvv10 | 420 eV | 84 | one point | −844.70665 | 1.471 1.564 5.638 5.830 |
